# A shear to the peak of the stress for SrSnB8O14: Sr2SnB12O21

Its self-consistent runs, the preliminary ones and those for corrections included. Energies and band edges depend on the cutoff and k-points, and different programs and functionals share no zero. A gap that is reported also takes in k-points off these meshes
| Program | Functional | Cutoff (eV) | Cell | Å³/atom | k-points | Energy (eV) | Band edges on its mesh (eV) | Pressure (GPa) | Largest force (eV/Å) |
| --- | --- | --- | --- | --- | --- | --- | --- | --- | --- |
| Our DFT code | r2scan+rvv10 | 500 | Sr2Sn2B16O28 | 8.384 | 12 | −37648.85661 | 8.3399 13.5668 | 0.001 | 0.0043 |
| Our DFT code | r2scan+rvv10 | 500 | Sr2Sn2B16O28 | 8.384 | 28 | −37648.85656 | 8.3444 13.5668 | 0.000 | 0.0043 |
| Our DFT code | r2scan+rvv10 | 500 | Sr2Sn2B16O28 | 8.384 | 17 | −37648.82980 | 8.3687 13.5649 | 0.017 | 0.0010 |
| Our DFT code | r2scan+rvv10 | 500 | Sr2Sn2B16O28 | 8.467 | 17 | −37648.78495 | 8.1951 13.3698 | −1.536 | 0.0007 |
| Our DFT code | r2scan+rvv10 | 500 | Sr2Sn2B16O28 | 8.467 | 17 | −37648.78721 | 8.1900 13.3696 | −1.532 | 0.0012 |
| Our DFT code | r2scan+rvv10 | 500 | Sr2Sn2B16O28 | 8.467 | 17 | −37648.79267 | 8.1942 13.3932 | −1.436 | 0.0014 |
| Our DFT code | r2scan+rvv10 | 500 | Sr2Sn2B16O28 | 8.385 | 17 | −37648.82979 | 8.3669 13.5633 | −0.002 | 0.0011 |
| Our DFT code | r2scan+rvv10 | 500 | Sr2Sn2B16O28 | 8.387 | 17 | −37648.42957 | 8.3764 13.5312 | 0.248 | 0.0009 |
| Our DFT code | r2scan+rvv10 | 500 | Sr2Sn2B16O28 | 8.400 | 17 | −37648.43063 | 8.3501 13.5036 | 0.018 | 0.0006 |
| Our DFT code | r2scan+rvv10 | 500 | Sr2Sn2B16O28 | 8.420 | 17 | −37647.17028 | 8.3529 13.3942 | 0.616 | 0.0045 |
| Our DFT code | r2scan+rvv10 | 500 | Sr2Sn2B16O28 | 8.454 | 17 | −37647.17714 | 8.2829 13.3255 | 0.030 | 0.0032 |
| Our DFT code | r2scan+rvv10 | 500 | Sr2Sn2B16O28 | 8.507 | 17 | −37645.49864 | 8.1958 13.4205 | 3.649 | 0.0045 |
| Our DFT code | r2scan+rvv10 | 500 | Sr2Sn2B16O28 | 8.722 | 17 | −37645.72557 | 7.7534 12.8642 | 0.485 | 0.0126 |
| Our DFT code | r2scan+rvv10 | 500 | Sr2Sn2B16O28 | 8.761 | 17 | −37645.72996 | 7.6735 12.7531 | −0.010 | 0.0053 |
| Our DFT code | r2scan+rvv10 | 500 | Sr2Sn2B16O28 | 8.427 | 17 | −37647.90382 | 8.3140 13.4151 | −0.063 | 0.0081 |
| Our DFT code | r2scan+rvv10 | 500 | Sr2Sn2B16O28 | 8.607 | 17 | −37646.42104 | 7.9566 13.2060 | 1.129 | 0.0111 |
| Our DFT code | r2scan+rvv10 | 500 | Sr2Sn2B16O28 | 8.673 | 17 | −37646.44138 | 7.8226 13.0657 | 0.188 | 0.0085 |
| Our DFT code | r2scan+rvv10 | 500 | Sr2Sn2B16O28 | 8.688 | 17 | −37646.44174 | 7.7931 13.0256 | −0.009 | 0.0021 |
| Our DFT code | r2scan+rvv10 | 500 | Sr2Sn2B16O28 | 8.440 | 17 | −37647.56489 | 8.2977 13.3702 | −0.047 | 0.0036 |
| Our DFT code | r2scan+rvv10 | 500 | Sr2Sn2B16O28 | 8.570 | 17 | −37646.70974 | 8.0530 13.0831 | −1.441 | 0.0094 |
| Our DFT code | r2scan+rvv10 | 500 | Sr2Sn2B16O28 | 8.486 | 17 | −37646.74301 | 8.2285 13.2437 | −0.137 | 0.0057 |
| Our DFT code | r2scan+rvv10 | 500 | Sr2Sn2B16O28 | 8.477 | 17 | −37646.74359 | 8.2471 13.2609 | 0.025 | 0.0102 |
